# A swap for F2-1: Al2ZnW3O13

Its self-consistent runs, the preliminary ones and those for corrections included. Energies and band edges depend on the cutoff and k-points, and different programs and functionals share no zero. A gap that is reported also takes in k-points off these meshes
| Program | Functional | Cutoff (eV) | Cell | Å³/atom | k-points | Energy (eV) | Band edges on its mesh (eV) | Pressure (GPa) | Largest force (eV/Å) |
| --- | --- | --- | --- | --- | --- | --- | --- | --- | --- |
| Our DFT code | r2scan+rvv10 | 500 | Zn2Al4W6O26 | 11.398 | 14 | −85977.88746 | 6.9357 10.3846 | −0.395 | 0.1770 |
| Our DFT code | r2scan+rvv10 | 500 | Zn2Al4W6O26 | 11.394 | 14 | −85977.89150 | 6.9476 10.4104 | −0.003 | 0.0033 |
| Our DFT code | r2scan+rvv10 | 500 | Zn2Al4W6O26 | 11.394 | 51 | −85977.89151 | 6.9517 10.4099 | −0.003 | 0.0032 |
| Our DFT code | r2scan+rvv10 | 500 | Zn6Al12W18O78 | 11.394 | 6 | −257933.49265 | 6.9877 10.3731 | 0.208 | 0.0037 |
| Our DFT code | r2scan+rvv10 (spin) | 500 | Zn6Al12W18O78 | 11.394 | 6 | −257933.49265 | 6.9876 10.3731 | 0.208 | 0.0037 |
| Our DFT code | r2scan+rvv10 (spin) | 500 | Zn6Al12W18O78 | 11.394 | 6 | −257933.49265 | 6.9876 10.3732 | 0.208 | 0.0037 |
| Our DFT code | r2scan+rvv10 | 500 | Zn6Al12W18O78 | 11.394 | 6 | −257933.18275 | 6.9831 10.3177 | −0.057 | 0.0066 |
| Our DFT code | r2scan+rvv10 (spin) | 500 | Zn6Al12W18O78 | 11.394 | 6 | −257933.18275 | 6.9831 10.3177 | −0.057 | 0.0065 |
| Our DFT code | r2scan+rvv10 | 500 | Zn6Al12W18O78 | 11.394 | 6 | −257933.14126 | 7.0603 10.3776 | −0.066 | 0.0188 |
| Our DFT code | r2scan+rvv10 (spin) | 500 | Zn6Al12W18O78 | 11.394 | 6 | −257933.14126 | 7.0603 10.3776 | −0.066 | 0.0187 |
| Our DFT code | r2scan+rvv10 | 500 | Zn2Al4W6O26 | 11.394 | 41 | −85977.89149 | 6.9518 10.4038 | −0.003 | 0.0032 |
| Our DFT code | r2scan+rvv10 | 500 | Zn2Al4W6O26 | 11.394 | 14 | −85977.89150 | 6.9476 10.4104 |  |  |
| Our DFT code | r2scan+rvv10 | 500 | Zn2Al4W6O26 | 11.394 | 14 | −85977.89151 | 6.9385 10.4132 | −0.003 | 0.0033 |
| Our DFT code | r2scan+rvv10 | 500 | Zn6Al12W18O78 | 11.394 | 14 | −257933.49258 | 6.9930 10.3656 | 0.208 | 0.0037 |
| Our DFT code | r2scan+rvv10 | 500 | Zn6Al12W18O78 | 11.394 | 6 | −257933.67445 | 6.9382 10.4134 | 0.001 | 0.0065 |
